# Adsorption by DFT for F1-1: Sr3Y13Al4

Its self-consistent runs, the preliminary ones and those for corrections included. Energies and band edges depend on the cutoff and k-points, and different programs and functionals share no zero. A gap that is reported also takes in k-points off these meshes
| Program | Functional | Cutoff (eV) | Cell | Å³/atom | k-points | Energy (eV) | Band edges on its mesh (eV) | Pressure (GPa) | Largest force (eV/Å) |
| --- | --- | --- | --- | --- | --- | --- | --- | --- | --- |
| Our DFT code | r2scan+rvv10 | 500 | Sr3Y13Al4 | 31.750 | 9 | −62981.05072 |  | −0.053 | 0.0753 |
| Our DFT code | r2scan+rvv10 | 500 | Sr3Y13Al4 | 31.695 | 22 | −62981.10176 |  | −0.004 | 0.0091 |
| Our DFT code | r2scan+rvv10 | 500 | Sr3Y13Al4 | 31.695 | 48 | −62981.10869 |  | −0.009 | 0.0207 |
| Our DFT code | r2scan+rvv10 | 500 | Sr6Y26Al8 | 50.016 | 12 | −125958.98214 |  | −0.157 | 0.5605 |
| Our DFT code | r2scan+rvv10 | 500 | Sr12Y52Al16H1 | 49.399 | 4 | −251934.65857 |  | −0.199 | 0.6100 |
| Our DFT code | r2scan+rvv10 | 500 | Sr12Y52Al16H1 | 49.399 | 4 | −251934.52244 |  | −0.159 | 0.5958 |
| Our DFT code | r2scan+rvv10 | 500 | Sr12Y52Al16H1 | 49.399 | 4 | −251934.42493 |  | −0.212 | 0.9287 |
| Our DFT code | r2scan+rvv10 | 500 | Sr12Y52Al16H1 | 49.399 | 4 | −251934.63156 |  | −0.161 | 0.7455 |
| Our DFT code | r2scan+rvv10 | 500 | Sr12Y52Al16H1 | 49.399 | 4 | −251934.56527 |  | −0.231 | 1.0261 |
| Our DFT code | r2scan+rvv10 | 500 | Sr12Y52Al16H1 | 49.399 | 6 | −251934.66166 |  | −0.203 | 0.6007 |
| Our DFT code | r2scan+rvv10 | 500 | Sr12Y52Al16H1 | 49.399 | 6 | −251934.62293 |  | −0.172 | 0.7515 |
| Our DFT code | r2scan+rvv10 | 500 | Sr12Y52Al16H1 | 49.399 | 6 | −251934.56958 |  | −0.181 | 0.6953 |
| Our DFT code | r2scan+rvv10 | 500 | Sr12Y52Al16H1 | 49.399 | 12 | −251934.76947 |  | −0.186 | 0.5960 |
| Our DFT code | r2scan+rvv10 | 500 | Sr12Y52Al16H1 | 49.399 | 12 | −251934.72717 |  | −0.154 | 0.7526 |
| Our DFT code | r2scan+rvv10 | 500 | Sr12Y52Al16 | 50.016 | 12 | −251917.94446 |  | −0.158 | 0.5671 |
| Our DFT code | r2scan+rvv10 | 500 | H2 | 975.000 | 1 | −31.80139 | −10.7587 0.1264 | 0.000 | 0.0089 |
